# Excerpts of the DFT runs: PtPb3Cl10

Calculated with VASP (r²SCAN+rVV10).

The nominal charges in PtPb3Cl10 are Pt +4, Pb +2 and Cl -1.

VASP, the last line of OSZICAR for every state that had DFT:
polymorph S7, state S7, 28 atoms: 1 F= -.58276411E+03 E0= -.58276411E+03  d E =-.397802E-18
    E0 / atoms = -582.76411 / 28 = -20.81300 eV
polymorph S1, state S1, 28 atoms: 1 F= -.58275945E+03 E0= -.58275945E+03  d E =-.761258E-25
    E0 / atoms = -582.75945 / 28 = -20.81284 eV
polymorph S2, state S2, 42 atoms: 1 F= -.87409049E+03 E0= -.87409049E+03  d E =-.111936E-34
    E0 / atoms = -874.09049 / 42 = -20.81168 eV
polymorph S5, state S5, 28 atoms: 1 F= -.58271868E+03 E0= -.58271868E+03  d E =-.673459E-14
    E0 / atoms = -582.71868 / 28 = -20.81138 eV
polymorph S4, state S4, 42 atoms: 1 F= -.87407685E+03 E0= -.87407685E+03  d E =-.278104E-17
    E0 / atoms = -874.07685 / 42 = -20.81135 eV
polymorph S13, state S13, 28 atoms: 1 F= -.58270235E+03 E0= -.58270235E+03  d E =-.112698E-23
    E0 / atoms = -582.70235 / 28 = -20.81080 eV
polymorph S12, state S12, 28 atoms: 1 F= -.58269191E+03 E0= -.58269191E+03  d E =-.654333E-19
    E0 / atoms = -582.69191 / 28 = -20.81043 eV
polymorph S6, state S6, 28 atoms: 1 F= -.58269158E+03 E0= -.58269158E+03  d E =-.353163-145
    E0 / atoms = -582.69158 / 28 = -20.81041 eV
polymorph S3, state S3, 28 atoms: 1 F= -.58267130E+03 E0= -.58267130E+03  d E =-.892318E-37
    E0 / atoms = -582.67130 / 28 = -20.80969 eV
polymorph S11, state S11, 56 atoms: 1 F= -.11653179E+04 E0= -.11653179E+04  d E =-.238982-132
    E0 / atoms = -1165.31790 / 56 = -20.80925 eV
polymorph S8, state S8, 56 atoms: 1 F= -.11652867E+04 E0= -.11652867E+04  d E =-.571431E-69
    E0 / atoms = -1165.28670 / 56 = -20.80869 eV
polymorph S20, state S20, 28 atoms: 1 F= -.58262995E+03 E0= -.58262995E+03  d E =-.115073-128
    E0 / atoms = -582.62995 / 28 = -20.80821 eV
polymorph S39, state S39, 56 atoms: 1 F= -.11651589E+04 E0= -.11651589E+04  d E =-.130314-137
    E0 / atoms = -1165.15890 / 56 = -20.80641 eV
polymorph S35, state S35, 56 atoms: 1 F= -.11651151E+04 E0= -.11651151E+04  d E =-.785633E-24
    E0 / atoms = -1165.11510 / 56 = -20.80563 eV
polymorph S46, state S46, 56 atoms: 1 F= -.11650300E+04 E0= -.11650300E+04  d E =-.294119E-23
    E0 / atoms = -1165.03000 / 56 = -20.80411 eV
polymorph S69, state S69, 56 atoms: 1 F= -.11650034E+04 E0= -.11650034E+04  d E =-.428225E-24
    E0 / atoms = -1165.00340 / 56 = -20.80363 eV
polymorph S58, state S58, 42 atoms: 1 F= -.87375225E+03 E0= -.87375225E+03  d E =-.276702-100
    E0 / atoms = -873.75225 / 42 = -20.80363 eV
polymorph S157, state S157, 28 atoms: 1 F= -.58243277E+03 E0= -.58243277E+03  d E =-.368245E-68
    E0 / atoms = -582.43277 / 28 = -20.80117 eV
polymorph S95, state S95, 56 atoms: 1 F= -.11648227E+04 E0= -.11648227E+04  d E =-.257213E-52
    E0 / atoms = -1164.82270 / 56 = -20.80041 eV
polymorph S125, state S125, 56 atoms: 1 F= -.11647961E+04 E0= -.11647961E+04  d E =-.342065-124
    E0 / atoms = -1164.79610 / 56 = -20.79993 eV
polymorph S252, state S252, 56 atoms: 1 F= -.11645734E+04 E0= -.11645734E+04  d E =-.226774-133
    E0 / atoms = -1164.57340 / 56 = -20.79595 eV

VASP's OSZICAR for state S6:
       N       E                     dE             d eps       ncg     rms          rms(c)
DAV:   1    -0.582672449340E+03   -0.58267E+03   -0.46505E+00  4510   0.100E+01    0.659E+00
DAV:   2    -0.582685164185E+03   -0.12715E-01   -0.42565E-01  7010   0.318E+00    0.234E+00
DAV:   3    -0.582690211702E+03   -0.50475E-02   -0.40123E-02  6390   0.888E-01    0.141E+00
DAV:   4    -0.582691236650E+03   -0.10249E-02   -0.59265E-03  6010   0.329E-01    0.482E-01
DAV:   5    -0.582691560013E+03   -0.32336E-03   -0.13650E-03  6510   0.147E-01    0.313E-01
DAV:   6    -0.582691575626E+03   -0.15613E-04   -0.26992E-04  6060   0.746E-02    0.164E-01
DAV:   7    -0.582691580358E+03   -0.47321E-05   -0.44437E-05  5020   0.210E-02
   1 F= -.58269158E+03 E0= -.58269158E+03  d E =-.266395E-13

VASP's OUTCAR for state S6, positions and forces, with the atoms in the order Cl Cl Cl Cl Cl Cl Cl Cl Cl Cl Cl Cl Cl Cl Cl Cl Cl Cl Cl Cl Pt Pt Pb Pb Pb Pb Pb Pb:
 POSITION                                       TOTAL-FORCE (eV/Angst)
 -----------------------------------------------------------------------------------
     10.73817      1.92198      0.81628        -0.001365     -0.000318      0.002678
      2.43941      4.61963      7.08051        -0.005126     -0.004961      0.000138
      8.74918      4.16196      6.84434         0.005797     -0.001947     -0.006953
      4.23846      1.47763      2.55353         0.005797      0.001947     -0.006953
     11.45580      1.54373      5.40953         0.001715      0.003078     -0.006227
     13.45997      3.17031      7.80043        -0.004133      0.003184      0.003345
     13.31860      1.01996      2.78970        -0.005126      0.004961      0.000138
      6.94508      4.09587      1.11872         0.001715     -0.003078     -0.006227
      8.69937      7.39346      7.43694        -0.007513      0.000712     -0.001153
     11.88360      3.88573      3.14613        -0.007513     -0.000712     -0.001153
     10.44767     -0.53958      2.99028         0.002452     -0.003020      0.004046
      7.26344      0.53958      7.28109         0.002452      0.003020      0.004046
      5.72334      3.50014      4.97256        -0.008358     -0.001250      0.000278
      8.90758     -3.50014      0.68175        -0.008358      0.001250      0.000278
     15.24889      3.71761      5.10709        -0.001365      0.000318      0.002678
      8.94925      2.46928      3.50962        -0.004133     -0.003184      0.003345
      5.58168      5.14123      8.18594        -0.003145      0.013344      0.000962
      8.76591      6.13796      3.89513        -0.003145     -0.013344      0.000962
      7.31836     -0.40998      1.68691         0.001378      0.010048      0.015798
     11.82908      6.04957      5.97772         0.001378     -0.010048      0.015798
      7.94034      9.58704      7.41810         0.004139      0.001344      0.000994
     11.12458      1.69214      3.12729         0.004139     -0.001344      0.000994
      6.54803      6.11765      5.73030         0.010260     -0.005459     -0.004335
      9.73226      5.16154      1.43949         0.010260      0.005459     -0.004335
      6.45315      0.85899      4.23843         0.010154     -0.005645     -0.008625
     10.96387      4.78060      8.52924         0.010154      0.005645     -0.008625
      2.88976      2.51144      4.74884        -0.006254      0.009655     -0.000944
      6.07399     -2.51144      0.45804        -0.006254     -0.009655     -0.000944
 -----------------------------------------------------------------------------------
    total drift:                                0.004078      0.000198     -0.005047
